# A search for the first reaction for S99: Fr3Pd5

Its self-consistent runs, the preliminary ones and those for corrections included. Energies and band edges depend on the cutoff and k-points, and different programs and functionals share no zero
| Program | Functional | Cutoff (eV) | Cell | Å³/atom | k-points | Energy (eV) | Pressure (GPa) | Largest force (eV/Å) |
| --- | --- | --- | --- | --- | --- | --- | --- | --- |
| VASP | r2scan+rvv10 (spin) | 500 | Fr2Pd3 | 39.167 | 12 | −187.03340 |  | 0.0529 |
| VASP | r2scan+rvv10 | 600 | Fr2Pd3 | 34.993 | 18 | −187.04615 | 0.001 | 0.0167 |
| VASP | r2scan+rvv10 | 600 | Fr2Pd3 | 35.082 | 18 | −187.02482 | −0.026 | 0.0199 |
| VASP | r2scan+rvv10 (spin) | 500 | Fr2Pd3 | 35.082 | 43 | −187.02520 |  | 0.0616 |
| VASP | r2scan+rvv10 | 500 | Fr2Pd3 | 35.082 | 43 | −187.02520 |  | 0.0602 |
| VASP | r2scan+rvv10 | 600 | Fr2Pd3 | 35.082 | 82 | −187.09971 | −0.124 | 0.0605 |
| VASP | r2scan+rvv10 (spin) | 500 | N4 | 22.291 | 15 | −36.05273 |  | 0.8849 |
| VASP | r2scan+rvv10 | 600 | N4 | 20.298 | 9 | −36.10098 | 0.019 | 0.0264 |
| VASP | r2scan+rvv10 | 600 | N4 | 20.013 | 9 | −36.10137 | 0.050 | 0.0315 |
| VASP | r2scan+rvv10 | 600 | N4 | 20.013 | 39 | −36.10162 | −0.013 | 0.0309 |
| VASP | r2scan+rvv10 (spin) | 500 | Al2N2 | 10.408 | 21 | −38.05245 |  | 0.0016 |
| VASP | r2scan+rvv10 | 600 | Al2N2 | 10.348 | 15 | −38.04971 | 0.057 | 0.0006 |
| VASP | r2scan+rvv10 | 600 | Al2N2 | 10.348 | 56 | −38.05494 | 0.065 | 0.0033 |
| VASP | r2scan+rvv10 (spin) | 500 | Al1N1 | 10.434 | 16 | −18.97749 |  | 0.0000 |
| VASP | r2scan+rvv10 | 600 | Al1N1 | 10.376 | 10 | −18.97318 | 0.041 | 0.0000 |
| VASP | r2scan+rvv10 | 600 | Al1N1 | 10.376 | 47 | −18.97982 | 0.050 | 0.0000 |
| VASP | r2scan+rvv10 (spin) | 500 | Al2N2 | 9.799 | 21 | −37.62397 |  | 0.0000 |
| VASP | r2scan+rvv10 | 600 | Al2N2 | 9.641 | 15 | −37.63010 | 0.262 | 0.0000 |
| VASP | r2scan+rvv10 | 600 | Al2N2 | 9.641 | 48 | −37.63108 | 0.267 | 0.0000 |
| VASP | r2scan+rvv10 (spin) | 500 | Al4Pd20 | 14.641 | 8 | −458.74962 |  | 0.0868 |
| VASP | r2scan+rvv10 | 600 | Al4Pd20 | 14.466 | 12 | −459.28886 | −0.096 | 0.0115 |
| VASP | r2scan+rvv10 (spin) | 500 | Al4Pd20 | 14.466 | 22 | −458.84929 |  | 0.0360 |
| VASP | r2scan+rvv10 | 500 | Al4Pd20 | 14.466 | 22 | −458.84929 |  | 0.0337 |
| VASP | r2scan+rvv10 | 600 | Al4Pd20 | 14.466 | 36 | −459.08646 | 0.085 | 0.0382 |
| VASP | r2scan+rvv10 (spin) | 500 | Fr2N4 | 27.881 | 12 | −160.22136 |  | 6.7745 |
| VASP | r2scan+rvv10 (spin) | 600 | Fr2N4 | 26.412 | 22 | −161.07902 | 0.023 | 0.0119 |
| VASP | r2scan+rvv10 (spin) | 600 | Fr2N4 | 26.391 | 22 | −161.07907 | 0.023 | 0.0186 |
| VASP | r2scan+rvv10 (spin) | 600 | Fr2N4 | 26.638 | 22 | −161.08172 | −0.036 | 0.0087 |
| VASP | r2scan+rvv10 | 500 | Fr2N4 | 26.638 | 54 | −161.05075 |  | 0.0743 |
| VASP | r2scan+rvv10 (spin) | 500 | Fr2N4 | 26.638 | 54 | −161.04520 |  | 0.0787 |
| VASP | r2scan+rvv10 (spin) | 600 | Fr2N4 | 26.638 | 86 | −161.06919 | −0.249 | 0.0880 |
| VASP | r2scan+rvv10 (spin) | 600 | Fr2N4 | 26.638 | 86 | −161.06919 | −0.249 | 0.0887 |
| VASP | r2scan+rvv10 (spin) | 500 | Al8Pd20 | 14.486 | 8 | −494.66564 |  | 0.1973 |
| VASP | r2scan+rvv10 | 600 | Al8Pd20 | 14.314 | 9 | −495.02491 | 0.062 | 0.0177 |
| VASP | r2scan+rvv10 (spin) | 500 | Al8Pd20 | 14.314 | 24 | −494.87181 |  | 0.0641 |
| VASP | r2scan+rvv10 | 500 | Al8Pd20 | 14.314 | 24 | −494.87181 |  | 0.0644 |
| VASP | r2scan+rvv10 | 600 | Al8Pd20 | 14.314 | 36 | −495.09280 | 0.005 | 0.0665 |
| VASP | r2scan+rvv10 (spin) | 500 | Fr8N12 | 28.079 | 3 | −606.15981 |  | 0.8182 |
| VASP | r2scan+rvv10 (spin) | 600 | Fr8N12 | 26.911 | 4 | −606.34192 | −0.023 | 0.0058 |
| VASP | r2scan+rvv10 | 500 | Fr8N12 | 26.911 | 8 | −605.08327 |  | 0.9773 |
| VASP | r2scan+rvv10 (spin) | 500 | Fr8N12 | 26.911 | 8 | −606.27631 |  | 0.0670 |
| VASP | r2scan+rvv10 (spin) | 500 | Fr8N12 | 26.911 | 13 | −606.37185 |  | 0.1834 |
| VASP | r2scan+rvv10 (spin) | 500 | Fr8N12 | 26.911 | 13 | −606.34261 |  | 0.2030 |
| VASP | r2scan+rvv10 | 600 | Fr8N12 | 26.880 | 4 | −605.25524 | −0.010 | 0.0248 |
| VASP | r2scan+rvv10 (spin) | 600 | Fr8N12 | 27.067 | 6 | −606.63022 | 0.005 | 0.0228 |
| VASP | r2scan+rvv10 (spin) | 600 | Fr8N12 | 27.067 | 12 | −606.62934 | −0.045 | 0.0228 |
| VASP | r2scan+rvv10 (spin) | 600 | Fr8N12 | 27.067 | 19 | −606.62957 | −0.042 | 0.0241 |
| VASP | r2scan+rvv10 (spin) | 600 | Fr8N12 | 26.911 | 10 | −606.32850 | −0.031 | 0.0046 |
| VASP | r2scan+rvv10 (spin) | 500 | Fr2N2 | 48.105 | 18 | −142.24658 |  | 1.7406 |
| VASP | r2scan+rvv10 (spin) | 600 | Fr2N2 | 45.014 | 31 | −142.29843 | 0.019 | 0.0065 |
| VASP | r2scan+rvv10 | 500 | Fr2N2 | 45.014 | 82 | −142.24715 |  | 0.8758 |
| VASP | r2scan+rvv10 (spin) | 500 | Fr2N2 | 45.014 | 82 | −142.28998 |  | 0.1805 |
| VASP | r2scan+rvv10 (spin) | 500 | Fr4N4 | 45.014 | 44 | −284.64602 |  | 0.0726 |
| VASP | r2scan+rvv10 (spin) | 500 | Fr2N2 | 45.014 | 86 | −142.29418 |  | 0.1905 |
| VASP | r2scan+rvv10 (spin) | 500 | Fr4N4 | 45.014 | 42 | −284.61758 |  | 0.1267 |
| VASP | r2scan+rvv10 (spin) | 500 | Fr4N4 | 45.014 | 43 | −284.64989 |  | 0.0821 |
| VASP | r2scan+rvv10 (spin) | 500 | Fr2N2 | 45.014 | 85 | −142.29430 |  | 0.1634 |
| VASP | r2scan+rvv10 (spin) | 500 | Fr4N4 | 45.014 | 43 | −284.64547 |  | 0.0817 |
| VASP | r2scan+rvv10 (spin) | 500 | Fr2N2 | 45.014 | 85 | −142.29524 |  | 0.1592 |
| VASP | r2scan+rvv10 | 600 | Fr2N2 | 43.254 | 31 | −142.27601 | −0.007 | 0.0382 |
| VASP | r2scan+rvv10 | 600 | Fr2N2 | 43.254 | 362 | −142.27057 | 0.001 | 0.0491 |
| VASP | r2scan+rvv10 (spin) | 500 | Fr2N2 | 43.254 | 85 | −142.28805 |  | 0.3929 |
| VASP | r2scan+rvv10 (spin) | 500 | Fr4N4 | 43.254 | 43 | −284.67674 |  | 0.7297 |
| VASP | r2scan+rvv10 (spin) | 500 | Fr2N2 | 43.254 | 85 | −142.28520 |  | 0.5650 |
| VASP | r2scan+rvv10 (spin) | 500 | Fr4N4 | 43.254 | 44 | −284.59556 |  | 0.7048 |
| VASP | r2scan+rvv10 (spin) | 500 | Fr2N2 | 43.254 | 86 | −142.28677 |  | 0.4143 |
| VASP | r2scan+rvv10 (spin) | 500 | Fr1N2 | 28.144 | 12 | −80.44138 |  | 2.7870 |
| VASP | r2scan+rvv10 (spin) | 600 | Fr1N2 | 26.864 | 18 | −80.53136 | 0.009 | 0.0001 |
| VASP | r2scan+rvv10 (spin) | 600 | Fr1N2 | 26.864 | 18 | −80.53136 | 0.017 | 0.0005 |
| VASP | r2scan+rvv10 | 500 | Fr1N2 | 26.864 | 40 | −80.51114 |  | 0.0220 |
| VASP | r2scan+rvv10 (spin) | 500 | Fr1N2 | 26.864 | 40 | −80.51291 |  | 0.1380 |
| VASP | r2scan+rvv10 (spin) | 600 | Fr1N2 | 26.864 | 163 | −80.52237 | 0.087 | 0.0260 |
| VASP | r2scan+rvv10 (spin) | 500 | Fr2N6 | 23.207 | 6 | −179.24848 |  | 2.1694 |
| VASP | r2scan+rvv10 | 600 | Fr2N6 | 22.359 | 5 | −179.40993 | −0.030 | 0.0106 |
| VASP | r2scan+rvv10 | 600 | Fr2N6 | 22.359 | 18 | −179.41493 | −0.146 | 0.0077 |
